# Thermal expansion and heat capacity: AgB3PbF12, polymorph S16

The nominal charges in AgB3PbF12 are Ag +1, B +3, Pb +2 and F -1.

Thermal expansion and heat capacity of polymorph S16, from harmonic phonons in the learned potential
| At 300 K | Value | Error bar | The bar covers |
| --- | --- | --- | --- |
| Volume expansion, first order (10⁻⁶/K) | 108.1 | ±46.8 | supercell, mesh and strain; the two theories |
| Grüneisen parameter, αBV/Cv | 1.06 | ±0.46 | supercell, mesh and strain; the two theories |
| Cp (J/(K mol of atoms)) | 18.32 | ±0.59 | supercell, mesh and strain; the expansion's bar |
| Vibrational entropy (J/(K mol of atoms)) | 26.18 | ±0.02 | supercell, mesh and strain |
| Static bulk modulus (GPa) | 22.1 | ±0.1 | supercell, mesh and strain |
| Cp (J/(g K)) | 0.541 | ±0.017 | supercell, mesh and strain; the expansion's bar |
| Debye temperature of the hot limit, from the mean square frequency (K) | 1042 | not calculated | nothing |

Linear expansion of S16 at 300 K, to first order (10⁻⁶/K)
| Run | Along a | Along b | Along c | Least principal value | Middle | Greatest |
| --- | --- | --- | --- | --- | --- | --- |
| Main | 48.9 | 30.9 | 27.0 | 5.5 | 38.3 | 64.3 |
| Repeated with other settings | 50.0 | 31.9 | 27.1 | 6.6 | 35.5 | 65.3 |

Against temperature
| T (K) | Volume expansion, first order (10⁻⁶/K) | Volume expansion, quasi-harmonic over volume (10⁻⁶/K) | Cp, first order (J/(g K)) | Bulk modulus, quasi-harmonic over volume (GPa) |
| --- | --- | --- | --- | --- |
| 100 | 91.2 | 71.8 | 0.317 | 22.3 |
| 200 | 104.1 | none | 0.448 | none |
| 300 | 108.1 | none | 0.541 | none |
| 400 | 110.1 | none | 0.608 | none |

Sources of the error bar on the first-order volume expansion of S16, added in quadrature
| Source | Arithmetic | Change (10⁻⁶/K) |
| --- | --- | --- |
| supercell, mesh and strain | 107.28 − 108.12 | −0.84 |
| the two theories | (76.60 − 100.00) × 300/150 | −46.80 |

Limits and warnings
No bar covers anharmonicity beyond the quasi-harmonic level or the functional's error.
With the force constants interpolated between the supercell's own wave vectors, S16 has imaginary modes down to 0.31i THz, which are left out of any sum that meets them. At q = (−1/12, −1/12, −1/12) in the conventional cell's reciprocal axes, interpolation gives 0.31i THz, and a supercell that holds that wave vector gives 0.28 THz. So that mode is an artefact of the interpolation. False softness tends to overstate the atoms' thermal motion, and makes other values that hang on the lowest modes less sure.
In S16 51% of the rms force at 300 K isn't harmonic, so its values at that temperature and above are rough.
For Ag in S16 43% of the rms force isn't harmonic at 100 K, so that element's motion is rough from there.
No separate long-range electric term is added to the phonons, so the splitting of longitudinal from transverse optical modes is missing at Γ and rough near it.
Values above room temperature assume that the phase survives.

Wall time and hardware
The relaxation and the phonons at rest, under strain and at each volume, with their tests, in the learned potential, for S16 (34 atoms in the cell): 116 s on one H100 and 20 CPU cores, both shared with up to five other calculations.
